# Powder patterns and thermal motion: BaTi4Ge8, polymorph S8

DFT here is VASP in r²SCAN+rVV10.

BaTi4Ge8 is treated as an alloy, with no charges.

Conventional cell of polymorph S8 at 300 K, from DFT's static cell and the learned potential's expansion by zero-point and thermal motion together
| Space group | a (Å) | b | c | α (°) | β | γ |
| --- | --- | --- | --- | --- | --- | --- |
| Cm | 72.263 | 3.690 | 7.341 | 90.0 | 94.8 | 90.0 |

Its highest X-ray peaks from 2θ = 3.1° to 70°, simulated for a wavelength of 1.5406 Å and lines 0.12° wide, each given by the reflection that adds the most at its top, and how far the learned potential's own cell would shift that
| h k l | d (Å) | 2θ (°) | Peak's height (highest = 100) | Shift in 2θ (°) |
| --- | --- | --- | --- | --- |
| 9 1 2 | 2.428 | 36.99 | 68 | −0.06 |
| 15 1 −2 | 2.344 | 38.37 | 90 | −0.03 |
| 13 1 2 | 2.299 | 39.14 | 89 | −0.04 |
| 19 1 −2 | 2.205 | 40.89 | 76 | 0.00 |
| 0 2 0 | 1.845 | 49.35 | 100 | −0.10 |
| 4 0 −4 | 1.835 | 49.64 | 55 | −0.15 |

Mean square displacements in S8 at 300 K, in the learned potential (Å²)
| Ti | Ge | Ba |
| --- | --- | --- |
| 0.0061 | 0.0076 | 0.0105 |

Limits and warnings
Texture, absorption, anomalous scattering and diffuse scattering are left out.


DFT did not finish relaxing S8, so its peaks' angles, and their shifts in the learned potential's cell, are for a cell that isn't
  at DFT's minimum.